# A search for the first reaction for S2: Pd2SCl6

Its self-consistent runs, the preliminary ones and those for corrections included. Energies and band edges depend on the cutoff and k-points, and different programs and functionals share no zero
| Program | Functional | Cutoff (eV) | Cell | Å³/atom | k-points | Energy (eV) | Pressure (GPa) | Largest force (eV/Å) |
| --- | --- | --- | --- | --- | --- | --- | --- | --- |
| VASP | r2scan+rvv10 (spin) | 500 | Pd4Cl12 | 22.965 | 8 | −163.39040 |  | 0.1350 |
| VASP | r2scan+rvv10 | 600 | Pd4Cl12 | 22.005 | 8 | −163.50914 | 0.008 | 0.0226 |
| VASP | r2scan+rvv10 | 600 | Pd4Cl12 | 22.005 | 34 | −163.50236 | 0.116 | 0.0258 |
| VASP | r2scan+rvv10 | 600 | Pd4Cl12 | 22.005 | 22 | −163.50600 | 0.112 | 0.0243 |
| VASP | r2scan+rvv10 (spin) | 500 | S8Cl8 | 29.700 | 7 | −112.47237 |  | 0.0661 |
| VASP | r2scan+rvv10 | 600 | S8Cl8 | 26.395 | 6 | −112.66416 | 0.005 | 0.0135 |
| VASP | r2scan+rvv10 | 600 | S8Cl8 | 26.395 | 20 | −112.66471 | 0.078 | 0.0139 |
| VASP | r2scan+rvv10 (spin) | 500 | Pd2S2Cl2 | 23.618 | 26 | −72.41233 |  | 0.1778 |
| VASP | r2scan+rvv10 | 600 | Pd2S2Cl2 | 20.806 | 26 | −72.57368 | −0.013 | 0.0114 |
| VASP | r2scan+rvv10 | 600 | Pd2S2Cl2 | 20.764 | 26 | −72.57364 | 0.024 | 0.0024 |
| VASP | r2scan+rvv10 | 600 | Pd2S2Cl2 | 20.764 | 100 | −72.57610 | 0.114 | 0.0068 |
| VASP | r2scan+rvv10 | 600 | Pd2S2Cl2 | 20.764 | 91 | −72.57614 | 0.126 | 0.0068 |
| VASP | r2scan+rvv10 (spin) | 500 | Pd2Cl4 | 23.257 | 14 | −69.23004 |  | 0.0046 |
| VASP | r2scan+rvv10 | 600 | Pd2Cl4 | 21.706 | 14 | −69.29580 | −0.017 | 0.0032 |
| VASP | r2scan+rvv10 | 600 | Pd2Cl4 | 21.706 | 64 | −69.29589 | 0.092 | 0.0048 |
| VASP | r2scan+rvv10 | 600 | Pd2Cl4 | 21.706 | 52 | −69.29586 | 0.091 | 0.0048 |
| VASP | r2scan+rvv10 (spin) | 500 | Pt1S2Cl2 | 22.389 | 16 | −80.72480 |  | 0.1970 |
| VASP | r2scan+rvv10 | 600 | Pt1S2Cl2 | 20.686 | 16 | −80.78423 | 0.038 | 0.0067 |
| VASP | r2scan+rvv10 | 600 | Pt1S2Cl2 | 20.700 | 18 | −80.78422 | 0.001 | 0.0032 |
| VASP | r2scan+rvv10 | 600 | Pt1S2Cl2 | 20.700 | 73 | −80.78699 | 0.093 | 0.0167 |
| VASP | r2scan+rvv10 | 600 | Pt1S2Cl2 | 20.700 | 57 | −80.78688 | 0.094 | 0.0163 |
| VASP | r2scan+rvv10 (spin) | 500 | S4Cl16Pt2 | 26.870 | 6 | −236.05079 |  | 0.2024 |
| VASP | r2scan+rvv10 | 600 | S4Cl16Pt2 | 24.259 | 4 | −236.37758 | −0.032 | 0.0081 |
| VASP | r2scan+rvv10 | 600 | S4Cl16Pt2 | 24.259 | 18 | −236.36627 | 0.054 | 0.0130 |
